# A search for the easiest hydrolysis for F1-1: AlCrGaAgBr8O

Its self-consistent runs, the preliminary ones and those for corrections included. Energies and band edges depend on the cutoff and k-points, and different programs and functionals share no zero
| Program | Functional | Cutoff (eV) | Cell | Å³/atom | k-points | Energy (eV) | Pressure (GPa) | Largest force (eV/Å) |
| --- | --- | --- | --- | --- | --- | --- | --- | --- |
| VASP | r2scan+rvv10 (spin) | 500 | Al2Br6 | 28.460 | 10 | −101.70177 |  | 0.0433 |
| VASP | r2scan+rvv10 | 600 | Al2Br6 | 26.944 | 7 | −101.73501 | −0.002 | 0.0038 |
| VASP | r2scan+rvv10 | 600 | Al2Br6 | 26.944 | 33 | −101.73824 | 0.012 | 0.0031 |
| VASP | r2scan+rvv10 (spin) | 500 | Al4O6 | 8.514 | 13 | −95.09788 |  | 0.0294 |
| VASP | r2scan+rvv10 | 600 | Al4O6 | 8.441 | 10 | −95.10422 | 0.030 | 0.0027 |
| VASP | r2scan+rvv10 | 600 | Al4O6 | 8.441 | 32 | −95.10554 | 0.064 | 0.0028 |
| VASP | r2scan+rvv10 (spin) | 500 | Cr2Br6 | 28.369 | 5 | −119.93638 |  | 0.0331 |
| VASP | r2scan+rvv10 (spin) | 600 | Cr2Br6 | 26.500 | 4 | −120.01671 | −0.007 | 0.0011 |
| VASP | r2scan+rvv10 | 500 | Cr2Br6 | 26.500 | 5 | −114.64652 |  | 0.4905 |
| VASP | r2scan+rvv10 (spin) | 500 | Cr2Br6 | 26.500 | 5 | −119.98254 |  | 0.0041 |
| VASP | r2scan+rvv10 (spin) | 500 | Cr2Br6 | 26.500 | 5 | −119.95065 |  | 0.0166 |
| VASP | r2scan+rvv10 (spin) | 500 | Cr4Br12 | 26.500 | 4 | −239.95921 |  | 0.0073 |
| VASP | r2scan+rvv10 (spin) | 500 | Cr2Br6 | 26.500 | 8 | −119.98251 |  | 0.0044 |
| VASP | r2scan+rvv10 (spin) | 500 | Cr4Br12 | 26.500 | 4 | −239.89876 |  | 0.0161 |
| VASP | r2scan+rvv10 (spin) | 600 | Cr2Br6 | 26.500 | 19 | −120.01570 | 0.071 | 0.0031 |
| VASP | r2scan+rvv10 (spin) | 500 | Ga2Ag2Br8 | 34.100 | 6 | −173.09906 |  | 0.0090 |
| VASP | r2scan+rvv10 | 600 | Ga2Ag2Br8 | 32.304 | 4 | −173.15267 | −0.009 | 0.0014 |
| VASP | r2scan+rvv10 | 600 | Ga2Ag2Br8 | 32.304 | 12 | −173.19628 | −0.064 | 0.0127 |
| VASP | r2scan+rvv10 (spin) | 500 | Al4Br12 | 35.867 | 6 | −202.96089 |  | 0.0739 |
| VASP | r2scan+rvv10 | 600 | Al4Br12 | 32.164 | 5 | −203.10776 | 0.010 | 0.0068 |
| VASP | r2scan+rvv10 | 600 | Al4Br12 | 32.164 | 18 | −203.11099 | 0.019 | 0.0074 |
| VASP | r2scan+rvv10 | 600 | O1H2 | 650.000 | 1 | −15.06425 | −0.002 | 0.0013 |
| VASP | r2scan+rvv10 | 600 | O1H2 | 650.000 | 1 | −15.06426 | −0.002 | 0.0012 |
| VASP | r2scan+rvv10 | 600 | H1Br1 | 975.000 | 1 | −16.70240 | −0.000 | 0.0005 |
| VASP | r2scan+rvv10 (spin) | 500 | Al4H4O8 | 7.366 | 18 | −127.34378 |  | 0.1773 |
| VASP | r2scan+rvv10 | 600 | Al4H4O8 | 7.278 | 12 | −127.36646 | 0.028 | 0.0210 |
| VASP | r2scan+rvv10 | 600 | Al4H4O8 | 7.278 | 42 | −127.36752 | 0.033 | 0.0212 |
| VASP | r2scan+rvv10 (spin) | 500 | Cr2Br6 | 31.342 | 5 | −119.78610 |  | 0.0491 |
| VASP | r2scan+rvv10 (spin) | 600 | Cr2Br6 | 26.516 | 4 | −120.01693 | −0.064 | 0.0119 |
| VASP | r2scan+rvv10 (spin) | 600 | Cr2Br6 | 26.514 | 4 | −120.01679 | 0.004 | 0.0026 |
| VASP | r2scan+rvv10 | 500 | Cr2Br6 | 26.514 | 5 | −114.64656 |  | 0.4921 |
| VASP | r2scan+rvv10 (spin) | 500 | Cr2Br6 | 26.514 | 5 | −119.98250 |  | 0.0037 |
| VASP | r2scan+rvv10 (spin) | 500 | Cr2Br6 | 26.514 | 5 | −119.95059 |  | 0.0203 |
| VASP | r2scan+rvv10 (spin) | 500 | Cr4Br12 | 26.514 | 4 | −239.95922 |  | 0.0054 |
| VASP | r2scan+rvv10 (spin) | 500 | Cr2Br6 | 26.514 | 8 | −119.98243 |  | 0.0060 |
| VASP | r2scan+rvv10 (spin) | 500 | Cr4Br12 | 26.514 | 4 | −239.89871 |  | 0.0188 |
| VASP | r2scan+rvv10 (spin) | 600 | Cr2Br6 | 26.514 | 19 | −120.01572 | 0.070 | 0.0009 |
| VASP | r2scan+rvv10 (spin) | 500 | Cr2Br6 | 31.342 | 14 | −119.78608 |  | 0.0490 |
| VASP | r2scan+rvv10 (spin) | 500 | Cr2Br6 | 31.342 | 14 | −119.75584 |  | 0.0468 |
| VASP | r2scan+rvv10 (spin) | 500 | Cr4Br12 | 31.342 | 8 | −239.57105 |  | 0.0500 |
| VASP | r2scan+rvv10 (spin) | 500 | Al10H2O16 | 8.437 | 8 | −253.61443 |  | 0.2713 |
| VASP | r2scan+rvv10 | 600 | Al10H2O16 | 8.367 | 6 | −253.63415 | 0.010 | 0.0089 |
| VASP | r2scan+rvv10 | 600 | Al10H2O16 | 8.367 | 18 | −253.63713 | 0.001 | 0.0087 |
